# A search for the first reaction for F1-1: SrNb5Pt3

Its self-consistent runs, the preliminary ones and those for corrections included. Energies and band edges depend on the cutoff and k-points, and different programs and functionals share no zero
| Program | Functional | Cutoff (eV) | Cell | Å³/atom | k-points | Energy (eV) | Pressure (GPa) | Largest force (eV/Å) |
| --- | --- | --- | --- | --- | --- | --- | --- | --- |
| VASP | r2scan+rvv10 (spin) | 500 | Nb6Pt2 | 17.284 | 6 | −261.27326 |  | 0.0000 |
| VASP | r2scan+rvv10 | 600 | Nb6Pt2 | 17.170 | 8 | −261.38094 | 0.097 | 0.0000 |
| VASP | r2scan+rvv10 (spin) | 500 | Nb6Pt2 | 17.170 | 19 | −261.22755 |  | 0.0000 |
| VASP | r2scan+rvv10 | 500 | Nb6Pt2 | 17.170 | 19 | −261.22755 |  | 0.0000 |
| VASP | r2scan+rvv10 | 600 | Nb6Pt2 | 17.170 | 28 | −261.33000 | 0.019 | 0.0000 |
| VASP | r2scan+rvv10 (spin) | 500 | Nb1Pt1 | 16.239 | 24 | −78.33427 |  | 0.0000 |
| VASP | r2scan+rvv10 | 600 | Nb1Pt1 | 16.021 | 72 | −78.41189 | 0.165 | 0.0000 |
| VASP | r2scan+rvv10 (spin) | 500 | Nb1Pt1 | 16.021 | 126 | −78.39079 |  | 0.0000 |
| VASP | r2scan+rvv10 | 500 | Nb1Pt1 | 16.021 | 126 | −78.39079 |  | 0.0000 |
| VASP | r2scan+rvv10 | 600 | Nb1Pt1 | 16.021 | 312 | −78.41204 | 0.309 | 0.0000 |
| VASP | r2scan+rvv10 (spin) | 500 | Sr9Pt6 | 29.553 | 4 | −493.88425 |  | 0.1117 |
| VASP | r2scan+rvv10 | 600 | Sr9Pt6 | 29.251 | 6 | −494.07357 | −0.004 | 0.0095 |
| VASP | r2scan+rvv10 (spin) | 500 | Sr9Pt6 | 29.251 | 14 | −494.00170 |  | 0.0333 |
| VASP | r2scan+rvv10 | 500 | Sr9Pt6 | 29.251 | 14 | −494.00170 |  | 0.0327 |
| VASP | r2scan+rvv10 | 600 | Sr9Pt6 | 29.251 | 23 | −494.04444 | −0.077 | 0.0365 |
| VASP | r2scan+rvv10 (spin) | 500 | Nb1W5 | 16.271 | 16 | −291.84082 |  | 0.1324 |
| VASP | r2scan+rvv10 | 600 | Nb1W5 | 16.040 | 24 | −291.89642 | 0.095 | 0.0148 |
| VASP | r2scan+rvv10 (spin) | 500 | Nb1W5 | 16.040 | 58 | −291.86116 |  | 0.0556 |
| VASP | r2scan+rvv10 | 500 | Nb1W5 | 16.040 | 58 | −291.86116 |  | 0.0592 |
| VASP | r2scan+rvv10 | 600 | Nb1W5 | 16.040 | 92 | −291.93741 | 0.541 | 0.0628 |
| VASP | r2scan+rvv10 (spin) | 500 | Nb3W17 | 16.136 | 4 | −981.97804 |  | 0.1039 |
| VASP | r2scan+rvv10 | 600 | Nb3W17 | 16.025 | 5 | −982.25174 | 0.016 | 0.0087 |
| VASP | r2scan+rvv10 (spin) | 500 | Nb3W17 | 16.025 | 14 | −981.82789 |  | 0.0356 |
| VASP | r2scan+rvv10 | 500 | Nb3W17 | 16.025 | 14 | −981.82789 |  | 0.0360 |
| VASP | r2scan+rvv10 | 600 | Nb3W17 | 16.025 | 24 | −982.15007 | 0.290 | 0.0176 |
| VASP | r2scan+rvv10 (spin) | 500 | Sr2Pt2 | 27.781 | 12 | −144.58186 |  | 0.0000 |
| VASP | r2scan+rvv10 | 600 | Sr2Pt2 | 27.091 | 15 | −144.62365 | 0.020 | 0.0000 |
| VASP | r2scan+rvv10 (spin) | 500 | Sr2Pt2 | 27.091 | 32 | −144.64030 |  | 0.0000 |
| VASP | r2scan+rvv10 | 500 | Sr2Pt2 | 27.091 | 32 | −144.64031 |  | 0.0000 |
| VASP | r2scan+rvv10 | 600 | Sr2Pt2 | 27.091 | 96 | −144.65032 | −0.234 | 0.0000 |
| VASP | r2scan+rvv10 | 600 | Sr2Pt2 | 27.122 | 96 | −144.66160 | 0.014 | 0.0000 |
| VASP | r2scan+rvv10 (spin) | 500 | Nb20Pt10 | 17.043 | 6 | −1045.01564 |  | 0.1925 |
| VASP | r2scan+rvv10 | 600 | Nb20Pt10 | 16.871 | 8 | −1045.37126 | −0.034 | 0.0047 |
| VASP | r2scan+rvv10 (spin) | 500 | Nb20Pt10 | 16.871 | 12 | −1044.99186 |  | 0.0403 |
| VASP | r2scan+rvv10 | 500 | Nb20Pt10 | 16.871 | 12 | −1044.99196 |  | 0.0407 |
| VASP | r2scan+rvv10 | 600 | Nb20Pt10 | 16.871 | 18 | −1045.25847 | 0.081 | 0.0257 |
| VASP | r2scan+rvv10 (spin) | 500 | Nb1W3 | 16.440 | 8 | −185.51970 |  | 0.0000 |
| VASP | r2scan+rvv10 | 600 | Nb1W3 | 16.162 | 10 | −185.64166 | 0.191 | 0.0000 |
| VASP | r2scan+rvv10 (spin) | 500 | Nb1W3 | 16.162 | 20 | −185.54740 |  | 0.0000 |
| VASP | r2scan+rvv10 | 500 | Nb1W3 | 16.162 | 20 | −185.54740 |  | 0.0000 |
| VASP | r2scan+rvv10 | 600 | Nb1W3 | 16.162 | 72 | −185.60202 | 0.555 | 0.0000 |
